# Inelastic neutron scattering: Ho2Re3H18, polymorph S24

The nominal charges in Ho2Re3H18 are Ho +3, Re +4 and H -1.

Inelastic neutron scattering of polymorph S24: peaks of a powder's coherent one-phonon spectrum at 20 K, from the learned potential's phonons, averaged over Q from 2 to 10 1/Å
A peak is a bin, 1.29 meV wide, that stands over three combined standard errors above the dip between it and any higher one. The search starts after the first bin that lies wholly above 0.1 THz, and at most the ten highest are listed.
| Energy (meV) | THz | S (fm² per meV and atom) | Standard error of S over ten batches of directions |
| --- | --- | --- | --- |
| 7.1 | 1.72 | 0.0779 | ±0.0018 |
| 36.8 | 8.89 | 0.0353 | ±0.0005 |
| 44.5 | 10.76 | 0.0379 | ±0.0008 |
| 60.0 | 14.51 | 0.0472 | ±0.0006 |
| 62.6 | 15.13 | 0.0308 | ±0.0005 |
| 76.8 | 18.57 | 0.0324 | ±0.0006 |
| 101.3 | 24.49 | 0.0314 | ±0.0006 |
| 110.3 | 26.68 | 0.0343 | ±0.0007 |
| 116.8 | 28.24 | 0.0324 | ±0.0005 |
| 120.7 | 29.17 | 0.0308 | ±0.0003 |

Limits and warnings
The bars cover the sampling alone. Incoherent scattering, absorption, scattering by several phonons and the modes' widths are left out, as is which Q and E an instrument can reach.
In S24 41% of the rms force at 300 K isn't harmonic, so its values at that temperature and above are rough.
For Ho in S24 45% of the rms force isn't harmonic at 100 K, so that element's motion is rough from there.
No separate long-range electric term is added to the phonons, so the splitting of longitudinal from transverse optical modes is missing at Γ and rough near it.
Ordinary hydrogen scatters mostly incoherently, so a measured spectrum would follow its own motion instead.

Wall time and hardware
The phonons, the pair distributions and the neutron spectra together, in the learned potential, for S24 (46 atoms in the cell): 37 s on one H100 and 20 CPU cores, both shared with up to five other calculations.
